# Thermal expansion and heat capacity: Y2Si3Se3F30, polymorph F1

The nominal charges in Y2Si3Se3F30 are Y +3, Si +4, Se +4 and F -1.

The phonons here are calculated in the learned interatomic potential that was used for the structure search.

Polymorph F1's values are those of ordering F1-1 (P1, 38 atoms) alone. It stands for 100% of the weight at 300 K, which is its own and that of any other orderings that weren't calculated and are assigned to it. It is periodic, so disorder among the sites isn't included.

## Polymorph F1

The ordering (P1, 38 atoms) was taken from DFT and relaxed again in the learned potential, since phonons need a structure at rest in the forces that are used. Its volume went from 14.131 to 14.505 Å³ per atom, a change of 2.6%, and the furthest that an atom moved within the cell was 0.215 Å. The conventional cell is then a = 6.251, b = 7.609 and c = 11.872 Å, with α = 84.1°, β = 84.9° and γ = 79.7°.

The force constants come from moving each of the 38 atoms of the primitive cell by ±0.02 Å along three axes, in a supercell of 2584 atoms. On a mesh of 10×8×6 wave vectors, which avoids Γ, the frequencies reach 31.43 THz and average 10.47 THz. As interpolated, the lowest is imaginary, at 0.20i THz, and the 0.03% of the modes that are imaginary or under 0.1 THz are left out of every sum.

The softest interpolated modes were calculated again in supercells that hold their wave vectors, which are given in the conventional cell's reciprocal axes.

| q | Atoms in the supercell | Lowest mode as interpolated (THz) | Calculated directly (THz) |
| --- | --- | --- | --- |
| (−1/8, 0, 1/8) | 304 | 0.22i | 0.26 |

The harmonic modes give the following.

| T (K) | Heat capacity at a fixed cell (J/(K mol of atoms)) | Vibrational entropy (J/(K mol of atoms)) |
| --- | --- | --- |
| 50 | 4.97 | 3.47 |
| 100 | 9.40 | 8.34 |
| 150 | 12.93 | 12.85 |
| 200 | 15.63 | 16.96 |
| 250 | 17.65 | 20.67 |
| 300 | 19.15 | 24.03 |
| 350 | 20.27 | 27.07 |
| 400 | 21.11 | 29.83 |
| 450 | 21.76 | 32.36 |
| 500 | 22.27 | 34.68 |
| 600 | 22.99 | 38.81 |
| 700 | 23.46 | 42.39 |
| 800 | 23.78 | 45.54 |
| 900 | 24.01 | 48.36 |
| 1000 | 24.18 | 50.90 |

As a test, six supercells were drawn from the harmonic phonons' own distribution of displacements, with zero-point motion. This is the rms force that the harmonic constants miss in them, as a share of the whole, at the first of 100, 300 and 600 K where it passes 40%. The test's supercell is smaller than the phonons', and has harmonic constants of its own. A large share need not shift an element's mean frequency much.

| T (K) | All atoms of F1 | F | Si | Se | Y |
| --- | --- | --- | --- | --- | --- |
| 300 | 50% | 55% | 33% | 49% | 31% |

Polymorph F1's thermal expansion couldn't be calculated. To first order, warming to 300 K would strain it by 1.1% in the mean and 3.6% along one direction, and that theory is used only up to 1.7% and 3%. On the 10×8×6 mesh that gives the expansion, which can miss softer modes between its points, its lowest interpolated branch reaches 0.20i THz, and so soft a branch can make the strains from warming far too large. With the force constants interpolated between the supercell's own wave vectors, F1 has imaginary modes down to 0.22i THz, which are left out of any sum that meets them. At q = (−1/8, 0, 1/8) in the conventional cell's reciprocal axes, interpolation gives 0.22i THz, and a supercell that holds that wave vector gives 0.26 THz. So that mode is an artefact of the interpolation. In F1 50% of the rms force at 300 K isn't harmonic, so its values at that temperature and above are rough. No separate long-range electric term is added to the phonons, so the splitting of longitudinal from transverse optical modes is missing at Γ and rough near it. Values above room temperature assume that the phase survives.
